# More states and competing phases in DFT: Tb2H5Cl

DFT here is VASP in r²SCAN+rVV10.

S3, as DFT relaxed it:
R-3m; a 3.691, b 3.691, c 48.993, α 90.0, β 90.0, γ 120.0
Tb 6c 0.667 0.333 0.900
Tb 6c 0.333 0.667 0.966
H 6c 0.000 0.000 0.905
H 6c 0.333 0.667 0.920
H 6c 0.667 0.333 0.722
H 6c 0.667 0.333 0.679
H 6c 0.000 0.000 0.967
Cl 6c 0.333 0.667 0.864
Tb has 10 or 11 H/Cl at 2.13–2.77 Å.

The relaxation of S3 on the coarser k-mesh, printed by the script:
step   energy/eV  volume/Å³  force/(eV/Å)  pressure/GPa  cycles
   1  -186.96343    190.804        0.1292         0.712       8
   2   -186.9654     194.64        0.1186         -0.23      10
   3  -186.97066    192.846        0.0211        -0.007       9
   4  -186.97077    192.662        0.0014        -0.041      10

VASP's OSZICAR for S3, on the final 7×7×2 k-mesh:
       N       E                     dE             d eps       ncg     rms          rms(c)
DAV:   1    -0.187001403194E+03   -0.18700E+03   -0.21959E+00  3960   0.776E+00    0.250E+00
DAV:   2    -0.187002728157E+03   -0.13250E-02   -0.86417E-02  4460   0.129E+00    0.176E+00
DAV:   3    -0.186997728667E+03    0.49995E-02   -0.21829E-02  4464   0.810E-01    0.374E-01
DAV:   4    -0.186998470770E+03   -0.74210E-03   -0.81550E-03  4092   0.361E-01    0.219E-01
DAV:   5    -0.186998409738E+03    0.61031E-04   -0.18960E-04  4600   0.717E-02    0.168E-01
DAV:   6    -0.186998330731E+03    0.79007E-04   -0.13313E-04  4584   0.863E-02    0.212E-02
DAV:   7    -0.186998343509E+03   -0.12778E-04   -0.12814E-04  3840   0.420E-02    0.198E-02
DAV:   8    -0.186998342438E+03    0.10705E-05   -0.12980E-06  2044   0.692E-03
   1 F= -.18699834E+03 E0= -.18699834E+03  d E =-.155885E-14

S7, as DFT relaxed it:
P-3m1; a 3.691, b 3.691, c 16.359, α 90.0, β 90.0, γ 120.0
Tb 2d 0.667 0.333 0.399
Tb 2d 0.667 0.333 0.800
H 2c 0.000 0.000 0.402
H 2d 0.333 0.667 0.462
H 2d 0.333 0.667 0.739
H 2d 0.667 0.333 0.665
H 2c 0.000 0.000 0.783
Cl 2d 0.333 0.667 0.908
Tb has 10 or 11 H/Cl at 2.13–2.77 Å.

The relaxation of S7 on the coarser k-mesh, printed by the script:
step   energy/eV  volume/Å³  force/(eV/Å)  pressure/GPa  cycles
   1  -186.96209    191.338        0.1278          0.69       8
   2  -186.96284    195.185        0.1179        -0.233      10
   3  -186.96878    193.121        0.0206         0.002       9
   4  -186.96883    193.016        0.0016        -0.045      10

VASP's OSZICAR for S7, on the final 7×7×2 k-mesh:
       N       E                     dE             d eps       ncg     rms          rms(c)
DAV:   1    -0.186999416504E+03   -0.18700E+03   -0.21974E+00  1960   0.777E+00    0.251E+00
DAV:   2    -0.187001084593E+03   -0.16681E-02   -0.86286E-02  2232   0.129E+00    0.177E+00
DAV:   3    -0.186996159211E+03    0.49254E-02   -0.21447E-02  2204   0.805E-01    0.370E-01
DAV:   4    -0.186996907156E+03   -0.74794E-03   -0.81785E-03  1992   0.359E-01    0.213E-01
DAV:   5    -0.186996846928E+03    0.60227E-04   -0.18846E-04  2312   0.714E-02    0.164E-01
DAV:   6    -0.186996768715E+03    0.78213E-04   -0.13288E-04  2272   0.850E-02    0.242E-02
DAV:   7    -0.186996780966E+03   -0.12250E-04   -0.12537E-04  1936   0.416E-02    0.196E-02
DAV:   8    -0.186996779740E+03    0.12260E-05   -0.13699E-06  1016   0.730E-03
   1 F= -.18699678E+03 E0= -.18699678E+03  d E =-.110035E-27

S8, as DFT relaxed it:
P1; a 6.381, b 6.386, c 16.508, α 88.4, β 86.9, γ 60.0
Tb 0.356 0.666 0.298
Tb 0.105 0.668 0.702
Tb 0.409 0.669 0.900
Tb 0.386 0.996 0.100
Tb 0.687 0.996 0.298
Tb 0.437 0.998 0.702
Tb 0.748 0.996 0.900
Tb 0.714 0.336 0.100
Tb 0.018 0.334 0.298
Tb 0.774 0.330 0.702
Tb 0.075 0.330 0.900
Tb 0.046 0.664 0.100
H 0.375 0.981 0.237
H 0.079 0.652 0.836
H 0.023 0.999 0.278
H 0.769 0.665 0.724
H 0.366 0.010 0.964
H 0.358 0.658 0.163
H 0.081 0.999 0.877
H 0.428 0.660 0.036
H 0.051 0.999 0.085
H 0.099 0.316 0.763
H 0.700 0.345 0.237
H 0.441 0.991 0.836
H 0.357 0.332 0.275
H 0.105 0.999 0.707
H 0.759 0.297 0.964
H 0.699 0.021 0.163
H 0.410 0.332 0.907
H 0.719 0.967 0.036
H 0.385 0.332 0.081
H 0.415 0.679 0.763
H 0.012 0.670 0.237
H 0.740 0.353 0.836
H 0.688 0.665 0.294
H 0.436 0.332 0.722
H 0.079 0.690 0.964
H 0.062 0.317 0.163
H 0.741 0.665 0.920
H 0.026 0.369 0.036
H 0.711 0.665 0.126
H 0.777 0.001 0.763
Cl 0.012 0.664 0.406
Cl 0.120 0.338 0.594
Cl 0.333 0.005 0.406
Cl 0.460 0.660 0.594
Cl 0.671 0.326 0.406
Cl 0.781 0.998 0.594
Tb has 10 or 11 H/Cl at 2.11–2.79 Å.

The relaxation of S8 on the coarser k-mesh, printed by the script:
step   energy/eV  volume/Å³  force/(eV/Å)  pressure/GPa  cycles
   1  -561.02533    576.014        0.1439         0.597       9
   2  -561.02985    586.121        0.1409        -0.205      10
   3  -561.05725    583.847         0.092         -0.19      10
   4  -561.06488    580.882        0.0718        -0.015      10
   5  -561.07019    581.217        0.0484         -0.06      10
   6  -561.07552    581.997          0.04         -0.13      10
   7  -561.07935    581.877         0.037        -0.117      10

VASP's OSZICAR for S8, on the final 4×4×2 k-mesh:
       N       E                     dE             d eps       ncg     rms          rms(c)
DAV:   1    -0.561123675107E+03   -0.56112E+03   -0.74547E+00  6320   0.838E+00    0.455E+00
DAV:   2    -0.561116189158E+03    0.74859E-02   -0.17106E-01  7608   0.108E+00    0.308E+00
DAV:   3    -0.561098777008E+03    0.17412E-01   -0.10581E-01  6888   0.711E-01    0.408E-01
DAV:   4    -0.561097712719E+03    0.10643E-02   -0.64842E-03  7072   0.242E-01    0.331E-01
DAV:   5    -0.561097552608E+03    0.16011E-03   -0.37178E-03  7272   0.142E-01    0.909E-02
DAV:   6    -0.561097493098E+03    0.59510E-04   -0.97850E-04  6688   0.812E-02    0.662E-02
DAV:   7    -0.561097480008E+03    0.13090E-04   -0.10655E-04  5664   0.205E-02
   1 F= -.56109748E+03 E0= -.56109748E+03  d E =-.164940E-15
